# A comparison of methods: Dy3V3Pb2F32 (part 2 of 2)

The nominal charges in Dy3V3Pb2F32 are Dy +3, V +5, Pb +4 and F -1.

VASP's OUTCAR for polymorph S67, relaxed in r2SCAN+D3(BJ)
  FREE ENERGIE OF THE ION-ELECTRON SYSTEM (eV)
  ---------------------------------------------------
  free  energy   TOTEN  =      -483.86667737 eV
  energy  without entropy=     -483.86667737  energy(sigma->0) =     -483.86667737
 Edisp (eV)   -1.97596
  in kB      -5.24319    -5.38286    -5.12014    -0.04731    -0.02477    -0.01979
  external pressure =       -5.25 kB  Pullay stress =        0.00 kB
 VOLUME and BASIS-vectors are now :
 -----------------------------------------------------------------------------
  energy-cutoff  :      600.00
  volume of cell :      556.43
      direct lattice vectors                 reciprocal lattice vectors
     5.549003951 -0.002869127 -0.007118255     0.180167848 -0.058012967 -0.011442666
     2.476094992  7.690339024 -0.002331358     0.000057498  0.130012468 -0.007581546
     1.072520524  0.759684379 13.035613312     0.000098393 -0.000008427  0.076705319
  length of vectors
     5.549009259  8.079131522 13.101703518     0.189623027  0.130233348  0.076705382

VASP's OUTCAR for polymorph S67, relaxed in r2SCAN+D4
  FREE ENERGIE OF THE ION-ELECTRON SYSTEM (eV)
  ---------------------------------------------------
  free  energy   TOTEN  =      -483.56756888 eV
  energy  without entropy=     -483.56756888  energy(sigma->0) =     -483.56756888
  Edisp (eV):   -1.66935
  in kB      -5.26817    -5.42883    -5.09206    -0.05575    -0.04934    -0.05914
  external pressure =       -5.26 kB  Pullay stress =        0.00 kB
 VOLUME and BASIS-vectors are now :
 -----------------------------------------------------------------------------
  energy-cutoff  :      600.00
  volume of cell :      558.85
      direct lattice vectors                 reciprocal lattice vectors
     5.557770142 -0.003622435 -0.008785921     0.179872546 -0.057926478 -0.011370320
     2.478967031  7.698278974 -0.003173142     0.000072686  0.129872639 -0.007566984
     1.070216987  0.760189640 13.057463595     0.000121048 -0.000007416  0.076575062
  length of vectors
     5.557778267  8.087569893 13.123284963     0.189311632  0.130092916  0.076575158

VASP's OUTCAR for polymorph S67, relaxed in r2SCAN+rVV10
  FREE ENERGIE OF THE ION-ELECTRON SYSTEM (eV)
  ---------------------------------------------------
  free  energy   TOTEN  =      -470.79935130 eV
  energy  without entropy=     -470.79935130  energy(sigma->0) =     -470.79935130
  in kB      -5.20887    -5.01634    -5.17397     0.04206     0.02343     0.01805
  external pressure =       -5.13 kB  Pullay stress =        0.00 kB
 VOLUME and BASIS-vectors are now :
 -----------------------------------------------------------------------------
  energy-cutoff  :      600.00
  volume of cell :      546.04
      direct lattice vectors                 reciprocal lattice vectors
     5.509306325 -0.015070405 -0.032757345     0.181278107 -0.059084994 -0.011995648
     2.482607684  7.642040276 -0.124001974     0.000300878  0.130603499 -0.009482403
     1.161389210  0.936641072 12.937442514     0.000461876  0.001102198  0.077173770
  length of vectors
     5.509424321  8.036136944 13.023192396     0.191041053  0.130947625  0.077183023

VASP's OUTCAR for polymorph F3, relaxed in r2SCAN+D3(BJ)
  FREE ENERGIE OF THE ION-ELECTRON SYSTEM (eV)
  ---------------------------------------------------
  free  energy   TOTEN  =      -484.26194655 eV
  energy  without entropy=     -484.26194655  energy(sigma->0) =     -484.26194655
 Edisp (eV)   -2.06178
  in kB      -4.69685    -4.66407    -4.66025    -0.04082    -0.02483     0.02482
  external pressure =       -4.67 kB  Pullay stress =        0.00 kB
 VOLUME and BASIS-vectors are now :
 -----------------------------------------------------------------------------
  energy-cutoff  :      600.00
  volume of cell :      532.85
      direct lattice vectors                 reciprocal lattice vectors
     5.489194136 -0.012420684  0.002445365     0.182293746  0.060326649  0.042339181
    -2.346956022  7.095733834 -0.005348234     0.000308157  0.141050295  0.024703363
    -2.388057781 -2.392607522 13.691006226    -0.000032439  0.000044325  0.073042738
  length of vectors
     5.489208734  7.473798888 14.102164451     0.196628891  0.143197545  0.073042759

VASP's OUTCAR for polymorph F3, relaxed in r2SCAN+D4
  FREE ENERGIE OF THE ION-ELECTRON SYSTEM (eV)
  ---------------------------------------------------
  free  energy   TOTEN  =      -483.94349100 eV
  energy  without entropy=     -483.94349100  energy(sigma->0) =     -483.94349100
  Edisp (eV):   -1.73077
  in kB      -5.03491    -4.98057    -5.17893    -0.07520    -0.01011     0.09540
  external pressure =       -5.06 kB  Pullay stress =        0.00 kB
 VOLUME and BASIS-vectors are now :
 -----------------------------------------------------------------------------
  energy-cutoff  :      600.00
  volume of cell :      536.44
      direct lattice vectors                 reciprocal lattice vectors
     5.500556232 -0.016180208  0.003186936     0.181952845  0.060344423  0.042212210
    -2.356640308  7.110880245 -0.007214864     0.000399842  0.140787106  0.024666249
    -2.389537862 -2.398524019 13.728747238    -0.000042028  0.000059980  0.072843022
  length of vectors
     5.500580952  7.491223094 14.140060445     0.196291003  0.142932127  0.072843059

VASP's OUTCAR for polymorph F3, relaxed in r2SCAN+rVV10
  FREE ENERGIE OF THE ION-ELECTRON SYSTEM (eV)
  ---------------------------------------------------
  free  energy   TOTEN  =      -471.29801222 eV
  energy  without entropy=     -471.29801222  energy(sigma->0) =     -471.29801222
  in kB      -5.75780    -5.82575    -5.68250     0.03112    -0.04097    -0.03332
  external pressure =       -5.76 kB  Pullay stress =        0.00 kB
 VOLUME and BASIS-vectors are now :
 -----------------------------------------------------------------------------
  energy-cutoff  :      600.00
  volume of cell :      523.92
      direct lattice vectors                 reciprocal lattice vectors
     5.457369728  0.001105717 -0.000777285     0.183232336  0.060188317  0.042658254
    -2.315958097  7.051133289 -0.000877432    -0.000025204  0.141815979  0.024780430
    -2.388073722 -2.379440320 13.614875795     0.000010459  0.000012576  0.073453105
  length of vectors
     5.457369895  7.421734523 14.026028492     0.197525819  0.143964726  0.073453107

VASP's OUTCAR for polymorph S11, relaxed in r2SCAN+D3(BJ)
  FREE ENERGIE OF THE ION-ELECTRON SYSTEM (eV)
  ---------------------------------------------------
  free  energy   TOTEN  =      -484.11861323 eV
  energy  without entropy=     -484.11861323  energy(sigma->0) =     -484.11861323
 Edisp (eV)   -2.00607
  in kB      -4.99090    -5.35685    -4.89426     0.18128    -0.24999     0.11771
  external pressure =       -5.08 kB  Pullay stress =        0.00 kB
 VOLUME and BASIS-vectors are now :
 -----------------------------------------------------------------------------
  energy-cutoff  :      600.00
  volume of cell :      546.72
      direct lattice vectors                 reciprocal lattice vectors
     5.261191771 -0.005979794  0.000286497     0.190129671  0.053029889  0.029479774
    -2.545313472  9.147992323 -0.039939401     0.000123440  0.109422373  0.017046719
    -1.269348214 -1.769970517 11.370579012    -0.000004357  0.000383012  0.088005403
  length of vectors
     5.261195177  9.495576832 11.577310032     0.199575846  0.110742321  0.088006237

VASP's OUTCAR for polymorph S11, relaxed in r2SCAN+D4
  FREE ENERGIE OF THE ION-ELECTRON SYSTEM (eV)
  ---------------------------------------------------
  free  energy   TOTEN  =      -483.81595908 eV
  energy  without entropy=     -483.81595908  energy(sigma->0) =     -483.81595908
  Edisp (eV):   -1.67795
  in kB      -5.76267    -6.53473    -5.67523     0.30621     0.12955    -0.02774
  external pressure =       -5.99 kB  Pullay stress =        0.00 kB
 VOLUME and BASIS-vectors are now :
 -----------------------------------------------------------------------------
  energy-cutoff  :      600.00
  volume of cell :      554.78
      direct lattice vectors                 reciprocal lattice vectors
     5.273594551 -0.008991334  0.003109749     0.189697252  0.053125599  0.029350698
    -2.556518848  9.175534450 -0.084875901     0.000175917  0.109195413  0.017396414
    -1.265312776 -1.827922527 11.486467590    -0.000050057  0.000792485  0.087179566
  length of vectors
     5.273603132  9.525409439 11.699626271     0.199170380  0.110572620  0.087183183

VASP's OUTCAR for polymorph S11, relaxed in r2SCAN+rVV10
  FREE ENERGIE OF THE ION-ELECTRON SYSTEM (eV)
  ---------------------------------------------------
  free  energy   TOTEN  =      -471.11630993 eV
  energy  without entropy=     -471.11630993  energy(sigma->0) =     -471.11630993
  in kB      -4.81702    -4.98623    -4.39858    -0.17818    -0.09516    -0.11877
  external pressure =       -4.73 kB  Pullay stress =        0.00 kB
 VOLUME and BASIS-vectors are now :
 -----------------------------------------------------------------------------
  energy-cutoff  :      600.00
  volume of cell :      532.83
      direct lattice vectors                 reciprocal lattice vectors
     5.231923116  0.005614330  0.002040466     0.191065461  0.053565583  0.029142873
    -2.530535506  9.081914974 -0.102259476    -0.000124381  0.110249623  0.015572658
    -1.267518039 -1.587318232 11.227600619    -0.000035856  0.000994404  0.089202762
  length of vectors
     5.231926526  9.428427576 11.409872778     0.200560686  0.111344072  0.089208312

VASP's OUTCAR for polymorph S10, relaxed in r2SCAN+D3(BJ)
  FREE ENERGIE OF THE ION-ELECTRON SYSTEM (eV)
  ---------------------------------------------------
  free  energy   TOTEN  =      -484.27627088 eV
  energy  without entropy=     -484.27627088  energy(sigma->0) =     -484.27627088
 Edisp (eV)   -2.04690
  in kB      -4.98009    -4.96490    -4.78840     0.01574     0.01329    -0.03430
  external pressure =       -4.91 kB  Pullay stress =        0.00 kB
 VOLUME and BASIS-vectors are now :
 -----------------------------------------------------------------------------
  energy-cutoff  :      600.00
  volume of cell :      536.80
      direct lattice vectors                 reciprocal lattice vectors
     5.453660309  0.006354504 -0.000287609     0.183393245 -0.026298241 -0.009223570
     0.979382710  6.825929627  0.011083347    -0.000171014  0.146533235 -0.005238820
     0.799467094  0.516581125 14.423015498     0.000003788 -0.000113128  0.069337470
  length of vectors
     5.453664019  6.895841399 14.454389636     0.185498663  0.146626954  0.069337563

VASP's OUTCAR for polymorph S10, relaxed in r2SCAN+D4
  FREE ENERGIE OF THE ION-ELECTRON SYSTEM (eV)
  ---------------------------------------------------
  free  energy   TOTEN  =      -483.96046138 eV
  energy  without entropy=     -483.96046138  energy(sigma->0) =     -483.96046138
  Edisp (eV):   -1.71823
  in kB      -5.38685    -5.34823    -4.98604    -0.03535    -0.03336    -0.01326
  external pressure =       -5.24 kB  Pullay stress =        0.00 kB
 VOLUME and BASIS-vectors are now :
 -----------------------------------------------------------------------------
  energy-cutoff  :      600.00
  volume of cell :      540.76
      direct lattice vectors                 reciprocal lattice vectors
     5.463131007  0.007505452 -0.001397494     0.183079031 -0.026312868 -0.009131304
     0.982512130  6.831321437  0.013766536    -0.000202512  0.146424317 -0.005273980
     0.798059492  0.523130903 14.493317658     0.000017845 -0.000141619  0.069001444
  length of vectors
     5.463136342  6.901628226 14.524696955     0.185185526  0.146519406  0.069001591

VASP's OUTCAR for polymorph S10, relaxed in r2SCAN+rVV10
  FREE ENERGIE OF THE ION-ELECTRON SYSTEM (eV)
  ---------------------------------------------------
  free  energy   TOTEN  =      -471.31300949 eV
  energy  without entropy=     -471.31300949  energy(sigma->0) =     -471.31300949
  in kB      -5.23818    -5.00677    -5.01152    -0.17687    -0.07749     0.11981
  external pressure =       -5.09 kB  Pullay stress =        0.00 kB
 VOLUME and BASIS-vectors are now :
 -----------------------------------------------------------------------------
  energy-cutoff  :      600.00
  volume of cell :      524.28
      direct lattice vectors                 reciprocal lattice vectors
     5.429749584  0.006546269  0.012280905     0.184222105 -0.025976797 -0.008944402
     0.958995236  6.806238701 -0.015223038    -0.000164797  0.146935033 -0.005461126
     0.763413095  0.528233162 14.189407778    -0.000159621  0.000180121  0.070476987
  length of vectors
     5.429767418  6.873484477 14.219744123     0.186259443  0.147036577  0.070477398

VASP's OUTCAR for polymorph S12, relaxed in r2SCAN+D3(BJ)
  FREE ENERGIE OF THE ION-ELECTRON SYSTEM (eV)
  ---------------------------------------------------
  free  energy   TOTEN  =      -484.33469700 eV
  energy  without entropy=     -484.33469700  energy(sigma->0) =     -484.33469700
 Edisp (eV)   -2.09000
  in kB      -5.00540    -5.08664    -4.66163     0.02293    -0.07081     0.00072
  external pressure =       -4.92 kB  Pullay stress =        0.00 kB
 VOLUME and BASIS-vectors are now :
 -----------------------------------------------------------------------------
  energy-cutoff  :      600.00
  volume of cell :      526.75
      direct lattice vectors                 reciprocal lattice vectors
     5.334392240 -0.005339879 -0.003187798     0.187493072  0.028701230  0.002611996
    -1.049923334  6.859116362 -0.004489254     0.000147959  0.145816205  0.003334594
    -0.150211518 -0.329129969 14.398968422     0.000041555  0.000051816  0.069451038
  length of vectors
     5.334395865  6.939008318 14.403512824     0.189695111  0.145854403  0.069451069

VASP's OUTCAR for polymorph S12, relaxed in r2SCAN+D4
  FREE ENERGIE OF THE ION-ELECTRON SYSTEM (eV)
  ---------------------------------------------------
  free  energy   TOTEN  =      -484.00944241 eV
  energy  without entropy=     -484.00944241  energy(sigma->0) =     -484.00944241
  Edisp (eV):   -1.74805
  in kB      -5.45595    -5.50197    -5.01781     0.00582    -0.09279    -0.03154
  external pressure =       -5.33 kB  Pullay stress =        0.00 kB
 VOLUME and BASIS-vectors are now :
 -----------------------------------------------------------------------------
  energy-cutoff  :      600.00
  volume of cell :      531.58
      direct lattice vectors                 reciprocal lattice vectors
     5.338437460 -0.007942125 -0.007055644     0.187367173  0.028776049  0.002748748
    -1.054060528  6.864119786 -0.009425202     0.000221327  0.145723797  0.003427855
    -0.160492020 -0.341090065 14.510665280     0.000091249  0.000108645  0.068918391
  length of vectors
     5.338448030  6.944585868 14.515560857     0.189583951  0.145764276  0.068918537

VASP's OUTCAR for polymorph S12, relaxed in r2SCAN+rVV10
  FREE ENERGIE OF THE ION-ELECTRON SYSTEM (eV)
  ---------------------------------------------------
  free  energy   TOTEN  =      -471.40978772 eV
  energy  without entropy=     -471.40978772  energy(sigma->0) =     -471.40978772
  in kB      -4.37650    -4.48335    -4.27315    -0.04032    -0.09881     0.05660
  external pressure =       -4.38 kB  Pullay stress =        0.00 kB
 VOLUME and BASIS-vectors are now :
 -----------------------------------------------------------------------------
  energy-cutoff  :      600.00
  volume of cell :      515.52
      direct lattice vectors                 reciprocal lattice vectors
     5.314859407  0.013703154  0.012045508     0.188069976  0.029092246  0.002977491
    -1.056877166  6.831681716  0.006009890    -0.000385064  0.146314235  0.003452989
    -0.172799972 -0.335372992 14.191561610    -0.000159467 -0.000086655  0.070460419
  length of vectors
     5.314890722  6.912951651 14.196575496     0.190330082  0.146355481  0.070460653

VASP's OUTCAR for VF5, relaxed in r2SCAN+D3(BJ)
  FREE ENERGIE OF THE ION-ELECTRON SYSTEM (eV)
  ---------------------------------------------------
  free  energy   TOTEN  =      -395.56398793 eV
  energy  without entropy=     -395.56398793  energy(sigma->0) =     -395.56398793
 Edisp (eV)   -1.87831
  in kB      -7.78590    -7.99204    -7.73517     0.00000     0.00000     0.00000
  external pressure =       -7.84 kB  Pullay stress =        0.00 kB
 VOLUME and BASIS-vectors are now :
 -----------------------------------------------------------------------------
  energy-cutoff  :      600.00
  volume of cell :      640.02
      direct lattice vectors                 reciprocal lattice vectors
     0.000000000 -5.397871386  0.000000000     0.000000000 -0.185258212  0.000000000
    -7.406623856  0.000000000  0.000000000    -0.135014282  0.000000000  0.000000000
     0.000000000  0.000000000-16.008588272     0.000000000  0.000000000 -0.062466470
  length of vectors
     5.397871386  7.406623856 16.008588272     0.185258212  0.135014282  0.062466470

VASP's OUTCAR for VF5, relaxed in r2SCAN+D4
  FREE ENERGIE OF THE ION-ELECTRON SYSTEM (eV)
  ---------------------------------------------------
  free  energy   TOTEN  =      -395.32624802 eV
  energy  without entropy=     -395.32624802  energy(sigma->0) =     -395.32624802
  Edisp (eV):   -1.63041
  in kB      -7.59340    -7.83822    -7.43591     0.00000     0.00000     0.00000
  external pressure =       -7.62 kB  Pullay stress =        0.00 kB
 VOLUME and BASIS-vectors are now :
 -----------------------------------------------------------------------------
  energy-cutoff  :      600.00
  volume of cell :      643.32
      direct lattice vectors                 reciprocal lattice vectors
     0.000000000 -5.401909885  0.000000000     0.000000000 -0.185119712  0.000000000
    -7.418556133  0.000000000  0.000000000    -0.134797120  0.000000000  0.000000000
     0.000000000  0.000000000-16.053078057     0.000000000  0.000000000 -0.062293349
  length of vectors
     5.401909885  7.418556133 16.053078057     0.185119712  0.134797120  0.062293349

VASP's OUTCAR for DyPbF7, relaxed in r2SCAN+D3(BJ)
  FREE ENERGIE OF THE ION-ELECTRON SYSTEM (eV)
  ---------------------------------------------------
  free  energy   TOTEN  =      -554.48998139 eV
  energy  without entropy=     -554.48998139  energy(sigma->0) =     -554.48998139
 Edisp (eV)   -1.95735
  in kB      -4.28094    -4.24254    -4.37604     0.00000     0.00000    -0.01068
  external pressure =       -4.30 kB  Pullay stress =        0.00 kB
 VOLUME and BASIS-vectors are now :
 -----------------------------------------------------------------------------
  energy-cutoff  :      600.00
  volume of cell :      541.30
      direct lattice vectors                 reciprocal lattice vectors
     0.000000000 -5.587820292  0.000000000     0.000000000 -0.178960659  0.000000000
    -8.910837874  0.000000000 -0.008166788    -0.112254191  0.000000000  0.034150404
    -3.308223332  0.000000000-10.874305600     0.000084305  0.000000000 -0.091985542
  length of vectors
     5.587820292  8.910841616 11.366391859     0.178960659  0.117333940  0.091985581

VASP's OUTCAR for DyPbF7, relaxed in r2SCAN+D4
  FREE ENERGIE OF THE ION-ELECTRON SYSTEM (eV)
  ---------------------------------------------------
  free  energy   TOTEN  =      -554.21724928 eV
  energy  without entropy=     -554.21724928  energy(sigma->0) =     -554.21724928
  Edisp (eV):   -1.67746
  in kB      -4.60706    -4.54175    -4.71109     0.00000     0.00000     0.00037
  external pressure =       -4.62 kB  Pullay stress =        0.00 kB
 VOLUME and BASIS-vectors are now :
 -----------------------------------------------------------------------------
  energy-cutoff  :      600.00
  volume of cell :      543.45
      direct lattice vectors                 reciprocal lattice vectors
    -0.000000000 -5.600507661  0.000000000     0.000000000 -0.178555242  0.000000000
    -8.924925446  0.000000000 -0.010766270    -0.112086985  0.000000000  0.034179137
    -3.316626627  0.000000000-10.876537777     0.000110951 -0.000000000 -0.091974855
  length of vectors
     5.600507661  8.924931940 11.370975604     0.178555242  0.117182360  0.091974922

VASP's OUTCAR for DyPbF7, relaxed in r2SCAN+rVV10
  FREE ENERGIE OF THE ION-ELECTRON SYSTEM (eV)
  ---------------------------------------------------
  free  energy   TOTEN  =      -542.18729926 eV
  energy  without entropy=     -542.18729926  energy(sigma->0) =     -542.18729926
  in kB      -3.42947    -3.40467    -3.19453     0.00000     0.00000    -0.08416
  external pressure =       -3.34 kB  Pullay stress =        0.00 kB
 VOLUME and BASIS-vectors are now :
 -----------------------------------------------------------------------------
  energy-cutoff  :      600.00
  volume of cell :      532.43
      direct lattice vectors                 reciprocal lattice vectors
    -0.000000000 -5.533897959 -0.000000000    -0.000000000 -0.180704452  0.000000000
    -8.848665399  0.000000000  0.001148771    -0.113006975  0.000000000  0.034026677
    -3.273783000  0.000000000-10.872654806    -0.000011940  0.000000000 -0.091970262
  length of vectors
     5.533897959  8.848665474 11.354834990     0.180704452  0.118018605  0.091970263

VASP's OUTCAR for VF5 gas, relaxed in r2SCAN+D3(BJ)
  FREE ENERGIE OF THE ION-ELECTRON SYSTEM (eV)
  ---------------------------------------------------
  free  energy   TOTEN  =       -48.89092242 eV
  energy  without entropy=      -48.89092242  energy(sigma->0) =      -48.89092242
 Edisp (eV)   -0.02359
  in kB      -0.16097    -0.19654    -0.21917    -0.00443    -0.00352    -0.00279
  external pressure =       -0.19 kB  Pullay stress =        0.00 kB
 VOLUME and BASIS-vectors are now :
 -----------------------------------------------------------------------------
  energy-cutoff  :      600.00
  volume of cell :     2608.67
      direct lattice vectors                 reciprocal lattice vectors
    13.427660000  0.000000000 -0.000000000     0.074473140 -0.000000000 -0.000000000
     0.000000000 13.731650000 -0.000000000    -0.000000000  0.072824460 -0.000000000
     0.000000000  0.000000000 14.148060000     0.000000000  0.000000000  0.070681069
  length of vectors
    13.427660000 13.731650000 14.148060000     0.074473140  0.072824460  0.070681069

VASP's OUTCAR for VF5 gas, relaxed in r2SCAN+D4
  FREE ENERGIE OF THE ION-ELECTRON SYSTEM (eV)
  ---------------------------------------------------
  free  energy   TOTEN  =       -48.89189518 eV
  energy  without entropy=      -48.89189518  energy(sigma->0) =      -48.89189518
  Edisp (eV):   -0.02457
  in kB      -0.16108    -0.19658    -0.21925    -0.00441    -0.00353    -0.00280
  external pressure =       -0.19 kB  Pullay stress =        0.00 kB
 VOLUME and BASIS-vectors are now :
 -----------------------------------------------------------------------------
  energy-cutoff  :      600.00
  volume of cell :     2608.67
      direct lattice vectors                 reciprocal lattice vectors
    13.427660000  0.000000000 -0.000000000     0.074473140 -0.000000000 -0.000000000
     0.000000000 13.731650000 -0.000000000    -0.000000000  0.072824460 -0.000000000
     0.000000000  0.000000000 14.148060000     0.000000000  0.000000000  0.070681069
  length of vectors
    13.427660000 13.731650000 14.148060000     0.074473140  0.072824460  0.070681069

VASP's OUTCAR for VF5 gas, relaxed in r2SCAN+rVV10
  FREE ENERGIE OF THE ION-ELECTRON SYSTEM (eV)
  ---------------------------------------------------
  free  energy   TOTEN  =       -46.9026888096 eV
  energy  without entropy=      -46.9026888096  energy(sigma->0) =      -46.90268881
  in kB       -0.1627300     -0.1975953     -0.2210784     -0.0044836     -0.0047765     -0.0034149
  external PRESSURE =      -0.1938012 kB  Pullay stress =       0.0000000 kB
 VOLUME and BASIS-vectors are now :
 -----------------------------------------------------------------------------
  energy-cutoff  :      600.00
  volume of cell :     2608.67
      direct lattice vectors                 reciprocal lattice vectors
    13.427660000  0.000000000  0.000000000     0.074473140 -0.000000000 -0.000000000
     0.000000000 13.731650000  0.000000000     0.000000000  0.072824460 -0.000000000
     0.000000000  0.000000000 14.148060000     0.000000000 -0.000000000  0.070681069
  length of vectors
    13.427660000 13.731650000 14.148060000     0.074473140  0.072824460  0.070681069
